# Self-consistent phonons for S1: GdTlSnS4

Its self-consistent runs, the preliminary ones and those for corrections included. Energies and band edges depend on the cutoff and k-points, and different programs and functionals share no zero. A gap that is reported also takes in k-points off these meshes
| Program | Functional | Cutoff (eV) | Cell | Å³/atom | k-points | Energy (eV) | Band edges on its mesh (eV) | Pressure (GPa) | Largest force (eV/Å) |
| --- | --- | --- | --- | --- | --- | --- | --- | --- | --- |
| Our DFT code | r2scan+rvv10 (spin) | 500 | Tl4Gd4Sn4S16 | 24.249 | 8 | −121860.20080 | 7.5906 8.8014 | 0.074 | 0.1288 |
| Our DFT code | r2scan+rvv10 (spin) | 500 | Tl4Gd4Sn4S16 | 24.254 | 8 | −121860.21143 | 7.5866 8.7894 | 0.001 | 0.0025 |
| Our DFT code | r2scan+rvv10 (spin) | 500 | Tl4Gd4Sn4S16 | 24.254 | 18 | −121860.21905 | 7.5863 8.7888 | −0.004 | 0.0039 |
| Our DFT code | r2scan+rvv10 (spin) | 500 | Tl4Gd4Sn4S16 | 24.254 | 8 | −121860.21960 | 7.5413 9.0207 | −0.004 | 0.0043 |
| Our DFT code | r2scan+rvv10 (spin) | 500 | Tl8Gd8Sn8S32 | 24.523 | 4 | −243717.65530 | 7.4847 8.7920 | 0.164 | 2.7450 |
| Our DFT code | r2scan+rvv10 (spin) | 500 | Tl8Gd8Sn8S32 | 24.523 | 4 | −243718.17398 | 7.5000 8.7661 | −0.122 | 1.6352 |
| Our DFT code | r2scan+rvv10 (spin) | 500 | Tl8Gd8Sn8S32 | 24.523 | 4 | −243718.08518 | 7.4223 8.8094 | −0.464 | 1.3271 |
| Our DFT code | r2scan+rvv10 (spin) | 500 | Tl8Gd8Sn8S32 | 24.523 | 4 | −243718.20470 | 7.4757 8.8632 | 0.033 | 2.5181 |
| Our DFT code | r2scan+rvv10 (spin) | 500 | Tl8Gd8Sn8S32 | 24.523 | 4 | −243717.79834 | 7.4560 8.7813 | −0.397 | 1.8069 |
| Our DFT code | r2scan+rvv10 (spin) | 500 | Tl8Gd8Sn8S32 | 24.523 | 4 | −243717.81618 | 7.5196 8.6897 | −0.247 | 1.7497 |
| Our DFT code | r2scan+rvv10 (spin) | 500 | Tl8Gd8Sn8S32 | 24.523 | 4 | −243718.08767 | 7.3555 8.8271 | −0.568 | 1.7746 |
| Our DFT code | r2scan+rvv10 (spin) | 500 | Tl8Gd8Sn8S32 | 24.523 | 4 | −243718.27353 | 7.4444 8.9068 | −0.015 | 2.0236 |
| Our DFT code | r2scan+rvv10 (spin) | 500 | Tl8Gd8Sn8S32 | 24.523 | 4 | −243718.41731 | 7.3721 8.8485 | −0.226 | 1.5881 |
| Our DFT code | r2scan+rvv10 (spin) | 500 | Tl8Gd8Sn8S32 | 24.523 | 4 | −243717.96841 | 7.5108 8.7560 | 0.419 | 1.6718 |
| Our DFT code | r2scan+rvv10 (spin) | 500 | Tl8Gd8Sn8S32 | 24.523 | 4 | −243717.90418 | 7.4514 8.7777 | 0.042 | 1.6716 |
| Our DFT code | r2scan+rvv10 (spin) | 500 | Tl8Gd8Sn8S32 | 24.523 | 4 | −243717.73772 | 7.4152 8.7863 | −0.157 | 2.2363 |
| Our DFT code | r2scan+rvv10 (spin) | 500 | Tl8Gd8Sn8S32 | 24.523 | 4 | −243718.09747 | 7.4566 8.7926 | 0.383 | 2.1035 |
| Our DFT code | r2scan+rvv10 (spin) | 500 | Tl8Gd8Sn8S32 | 24.523 | 4 | −243717.82434 | 7.4850 8.7313 | −0.237 | 1.6358 |
